# A search for the first reaction for S1: CeCr2AgO8

Its self-consistent runs, the preliminary ones and those for corrections included. Energies and band edges depend on the cutoff and k-points, and different programs and functionals share no zero
| Program | Functional | Cutoff (eV) | Cell | Å³/atom | k-points | Energy (eV) | Pressure (GPa) | Largest force (eV/Å) |
| --- | --- | --- | --- | --- | --- | --- | --- | --- |
| VASP | r2scan+rvv10 (spin) | 500 | Ce1O2 | 13.376 | 10 | −53.44395 |  | 0.0000 |
| VASP | r2scan+rvv10 | 600 | Ce1O2 | 13.320 | 8 | −53.45050 | −0.013 | 0.0000 |
| VASP | r2scan+rvv10 | 600 | Ce1O2 | 13.320 | 29 | −53.45073 | −0.040 | 0.0000 |
| VASP | r2scan+rvv10 (spin) | 500 | Cr2O4 | 9.446 | 15 | −69.44684 |  | 0.5802 |
| VASP | r2scan+rvv10 (spin) | 600 | Cr2O4 | 9.347 | 24 | −69.55404 | 0.159 | 0.0104 |
| VASP | r2scan+rvv10 | 500 | Cr2O4 | 9.347 | 36 | −67.06453 |  | 0.4733 |
| VASP | r2scan+rvv10 (spin) | 500 | Cr2O4 | 9.347 | 36 | −69.50842 |  | 0.0402 |
| VASP | r2scan+rvv10 (spin) | 500 | Cr2O4 | 9.347 | 36 | −69.07031 |  | 0.0189 |
| VASP | r2scan+rvv10 (spin) | 500 | Cr4O8 | 9.347 | 27 | −138.33828 |  | 0.5509 |
| VASP | r2scan+rvv10 (spin) | 500 | Cr2O4 | 9.347 | 36 | −69.50250 |  | 0.0164 |
| VASP | r2scan+rvv10 (spin) | 500 | Cr4O8 | 9.347 | 28 | −138.38355 |  | 0.1858 |
| VASP | r2scan+rvv10 (spin) | 500 | Cr4O8 | 9.347 | 20 | −138.32255 |  | 0.5496 |
| VASP | r2scan+rvv10 (spin) | 500 | Cr2O4 | 10.667 | 33 | −68.79815 |  | 0.2760 |
| VASP | r2scan+rvv10 (spin) | 500 | Cr2O4 | 10.667 | 33 | −68.33418 |  | 0.6252 |
| VASP | r2scan+rvv10 (spin) | 500 | Cr4O8 | 10.667 | 18 | −136.88034 |  | 0.5671 |
| VASP | r2scan+rvv10 (spin) | 600 | Cr4O8 | 9.329 | 15 | −138.52762 | 0.012 | 0.0085 |
| VASP | r2scan+rvv10 (spin) | 600 | Cr2O4 | 9.347 | 90 | −69.55144 | 0.165 | 0.0389 |
| VASP | r2scan+rvv10 (spin) | 600 | Cr4O8 | 9.329 | 50 | −138.52613 | 0.019 | 0.0126 |
| VASP | r2scan+rvv10 (spin) | 500 | Cr4Ag4O14 | 14.417 | 14 | −252.02058 |  | 0.5790 |
| VASP | r2scan+rvv10 | 600 | Cr4Ag4O14 | 12.782 | 10 | −252.68098 | −0.018 | 0.0213 |
| VASP | r2scan+rvv10 | 600 | Cr4Ag4O14 | 12.779 | 10 | −252.68091 | −0.023 | 0.0058 |
| VASP | r2scan+rvv10 | 600 | Cr4Ag4O14 | 12.779 | 38 | −252.68168 | −0.033 | 0.0062 |
| VASP | r2scan+rvv10 (spin) | 500 | Cr4Ag4O14 | 14.417 | 26 | −252.01988 |  | 0.5800 |
| VASP | r2scan+rvv10 (spin) | 500 | Cr4Ag4O14 | 14.417 | 26 | −252.01989 |  | 0.5796 |
| VASP | r2scan+rvv10 | 500 | Cr4Ag4O14 | 12.779 | 10 | −252.52367 |  | 0.0121 |
| VASP | r2scan+rvv10 (spin) | 500 | Cr4Ag4O14 | 14.417 | 26 | −252.01989 |  | 0.5792 |
| VASP | r2scan+rvv10 (spin) | 500 | Cr2O4 | 9.441 | 15 | −69.49959 |  | 0.0066 |
| VASP | r2scan+rvv10 (spin) | 600 | Cr2O4 | 9.351 | 24 | −69.55397 | 0.070 | 0.0089 |
| VASP | r2scan+rvv10 | 500 | Cr2O4 | 9.351 | 36 | −67.06224 |  | 0.4784 |
| VASP | r2scan+rvv10 (spin) | 500 | Cr2O4 | 9.351 | 36 | −69.50834 |  | 0.0333 |
| VASP | r2scan+rvv10 (spin) | 500 | Cr2O4 | 9.351 | 36 | −69.07006 |  | 0.0233 |
| VASP | r2scan+rvv10 (spin) | 500 | Cr4O8 | 9.351 | 18 | −138.33702 |  | 0.5544 |
| VASP | r2scan+rvv10 (spin) | 500 | Cr2O4 | 9.351 | 36 | −69.50260 |  | 0.0087 |
| VASP | r2scan+rvv10 (spin) | 500 | Cr4O8 | 9.351 | 28 | −138.38333 |  | 0.1787 |
| VASP | r2scan+rvv10 (spin) | 500 | Cr4O8 | 9.351 | 20 | −138.32241 |  | 0.5362 |
| VASP | r2scan+rvv10 (spin) | 500 | Cr2O4 | 10.671 | 33 | −68.79477 |  | 0.2730 |
| VASP | r2scan+rvv10 (spin) | 500 | Cr2O4 | 10.671 | 33 | −68.33126 |  | 0.6328 |
| VASP | r2scan+rvv10 (spin) | 500 | Cr4O8 | 10.671 | 18 | −136.87305 |  | 0.5643 |
| VASP | r2scan+rvv10 (spin) | 600 | Cr2O4 | 9.351 | 90 | −69.55148 | 0.059 | 0.0321 |
| VASP | r2scan+rvv10 (spin) | 500 | Cr4Ag4O14 | 13.653 | 14 | −252.29345 |  | 0.5054 |
| VASP | r2scan+rvv10 | 600 | Cr4Ag4O14 | 12.775 | 10 | −252.68067 | 0.044 | 0.0233 |
| VASP | r2scan+rvv10 | 600 | Cr4Ag4O14 | 12.775 | 38 | −252.68161 | −0.000 | 0.0224 |
| VASP | r2scan+rvv10 | 600 | O1H2 | 650.000 | 1 | −15.06425 | −0.002 | 0.0013 |
| VASP | r2scan+rvv10 | 600 | O1H2 | 650.000 | 1 | −15.06426 | −0.002 | 0.0012 |
| VASP | r2scan+rvv10 (spin) | 500 | H24O12 | 7.553 | 6 | −189.25167 |  | 0.1471 |
| VASP | r2scan+rvv10 | 600 | H24O12 | 7.623 | 6 | −189.36414 | 0.038 | 0.0126 |
| VASP | r2scan+rvv10 | 600 | H24O12 | 7.623 | 16 | −189.36394 | −0.233 | 0.0126 |
| VASP | r2scan+rvv10 (spin) | 500 | H24O12 | 7.799 | 6 | −189.14530 |  | 0.1302 |
| VASP | r2scan+rvv10 | 600 | H24O12 | 7.701 | 6 | −189.29033 | 0.054 | 0.0072 |
| VASP | r2scan+rvv10 | 600 | H24O12 | 7.701 | 18 | −189.29000 | −0.189 | 0.0077 |
| VASP | r2scan+rvv10 (spin) | 500 | H8O4 | 6.227 | 12 | −63.04217 |  | 0.1829 |
| VASP | r2scan+rvv10 | 600 | H8O4 | 6.064 | 12 | −63.09340 | 0.126 | 0.0226 |
| VASP | r2scan+rvv10 | 600 | H8O4 | 6.064 | 40 | −63.09294 | −0.169 | 0.0225 |
| VASP | r2scan+rvv10 (spin) | 500 | Cr4H12O12 | 7.411 | 6 | −220.67665 |  | 0.3306 |
| VASP | r2scan+rvv10 (spin) | 600 | Cr4H12O12 | 7.293 | 6 | −220.82732 | −0.076 | 0.0276 |
| VASP | r2scan+rvv10 | 500 | Cr4H12O12 | 7.293 | 6 | −209.96549 |  | 0.6087 |
| VASP | r2scan+rvv10 (spin) | 500 | Cr4H12O12 | 7.293 | 6 | −220.72106 |  | 0.0502 |
| VASP | r2scan+rvv10 (spin) | 500 | Cr4H12O12 | 7.293 | 6 | −220.71129 |  | 0.0479 |
| VASP | r2scan+rvv10 (spin) | 500 | Cr4H12O12 | 7.293 | 14 | −220.70975 |  | 0.0571 |
| VASP | r2scan+rvv10 (spin) | 600 | Cr4H12O12 | 7.293 | 23 | −220.82632 | −0.094 | 0.0275 |
| VASP | r2scan+rvv10 (spin) | 500 | Cr2H8O10 | 10.442 | 10 | −142.55167 |  | 0.7841 |
| VASP | r2scan+rvv10 | 600 | Cr2H8O10 | 10.523 | 8 | −143.43490 | 0.011 | 0.0352 |
| VASP | r2scan+rvv10 | 600 | Cr2H8O10 | 10.466 | 8 | −143.43672 | 0.003 | 0.0163 |
| VASP | r2scan+rvv10 | 600 | Cr2H8O10 | 10.466 | 33 | −143.43620 | −0.090 | 0.0171 |
| VASP | r2scan+rvv10 (spin) | 500 | Cr2H8O10 | 10.442 | 28 | −142.55272 |  | 0.7849 |
| VASP | r2scan+rvv10 (spin) | 500 | Cr2H8O10 | 10.442 | 28 | −142.55273 |  | 0.7851 |
| VASP | r2scan+rvv10 | 500 | Cr2H8O10 | 10.466 | 10 | −143.35460 |  | 0.0559 |
| VASP | r2scan+rvv10 (spin) | 500 | Cr4H16O20 | 10.442 | 14 | −285.12384 |  | 0.7938 |
| VASP | r2scan+rvv10 (spin) | 500 | Cr2H8O10 | 10.442 | 28 | −142.55237 |  | 0.7848 |
